# Local structure and the atoms' vibrations: Mn2NiHgO6, polymorph F1

The nominal charges in Mn2NiHgO6 are Mn +4, Ni +2, Hg +2 and O -2.

Local structure and the atoms' vibrations of polymorph F1: near contacts, from the learned potential's harmonic phonons
Polymorph F1's values are those of ordering F1-1 (P-1, 20 atoms) alone. It stands for 100% of the weight at 300 K, which is its own and that of any other orderings that weren't calculated and are assigned to it. It is periodic, so disorder among the sites isn't included.
| Pair | Contacts in the primitive cell | Mean length (Å) | Static variance (Å²) | Thermal σ² at 20 K (Å²) | At 300 K | Range of lengths (Å) | Range of σ² at 300 K |
| --- | --- | --- | --- | --- | --- | --- | --- |
| Mn–O | 24 | 1.903 | 0.0010 | 0.0026 | 0.0033 | 1.848 to 1.939 | 0.0028 to 0.0037 |
| Ni–O | 12 | 2.070 | 0.0028 | 0.0035 | 0.0058 | 2.022 to 2.146 | 0.0044 to 0.0081 |
| Hg–O | 8 | 2.193 | 0.0045 | 0.0026 | 0.0059 | 2.114 to 2.273 | 0.0035 to 0.0090 |

The atoms' vibrations in F1, where β is the reduced partition function ratio for a nominal isotope one unit heavier than the element's mean mass
| Element | Kinetic energy at 300 K (meV) | Mean force constant (N/m) | 1000 ln β per mass unit at 300 K | At 600 K |
| --- | --- | --- | --- | --- |
| O | 54.88 | 227 | 36.64 | 9.89 |
| Mn | 48.06 | 439 | 6.42 | 1.70 |
| Ni | 42.82 | 196 | 2.62 | 0.67 |
| Hg | 39.63 | 141 | 0.16 | 0.04 |

Limits and warnings
The motion is harmonic, so the peaks are symmetric. These values have no error bar of their own.
The potential has no spins, so magnetic order, its heat capacity and its coupling to the lattice are left out.
For Hg in F1 44% of the rms force isn't harmonic at 600 K, so that element's motion is rough from there.
No separate long-range electric term is added to the phonons, so the splitting of longitudinal from transverse optical modes is missing at Γ and rough near it.
Neutrons are strongly absorbed by natural Hg, and that absorption is left out.

Wall time and hardware
The phonons, the pair distributions and the neutron spectra together, in the learned potential, for F1 (20 atoms in the cell): 42 s on one H100 and 20 CPU cores, both shared with up to five other calculations.
